# Tests for magnetic moments: V2Fe5Te2S8

The nominal charges in V2Fe5Te2S8 are V +5, Fe +2, Te -2 and S -2.

Our DFT code, spin-polarised r²SCAN+U with U in eV of Fe 2.32 (matched to HSE06), V 1.72 (matched to HSE06), polymorph S605, seeded moments: free atoms (some lines and columns)
Crystal: 34 atoms, lattice volume = 607.927 Å³
Starting moments: Σ|m| = 47.88 μB on 22 of 34 sites
SCF iter   1: F=-38850.619207 eV  dr2=6.10e4  M=22.237 μB ∫|m|=22.926 μB
SCF iter   2: F=-94258.596911 eV  dr2=5.04e3  M=22.474 μB ∫|m|=23.298 μB
SCF iter  16: F=-99005.500921 eV  dr2=6.57e-2  M=48.512 μB ∫|m|=49.380 μB
SCF iter  30: F=-99005.647103 eV  dr2=1.68e-6  M=48.716 μB ∫|m|=49.581 μB
SCF converged after 30 iterations
Magnetization: 48.7157 μB (210.3578 up, 161.6422 down)
Absolute magnetization: 49.5831 μB (∫|ρ↑−ρ↓|, with the PAW one-centre terms)
E sigma→0 (E₀):  -99005.644772 eV

Our DFT code, spin-polarised r²SCAN+U with U in eV of Fe 2.32 (matched to HSE06), V 1.72 (matched to HSE06), polymorph S605, seeded moments: nominal charges (some lines and columns)
Crystal: 34 atoms, lattice volume = 607.927 Å³
Starting moments: Σ|m| = 39.24 μB on 18 of 34 sites
SCF iter   1: dr2=6.20e4  M=18.149 μB ∫|m|=18.836 μB
SCF iter   2: dr2=4.67e3  M=18.391 μB ∫|m|=19.203 μB
SCF iter  12: F=-98983.002502 eV  dr2=2.75e1  M=30.068 μB ∫|m|=47.084 μB
SCF iter  23: F=-99006.020297 eV  dr2=7.90e-6  M=30.986 μB ∫|m|=48.942 μB
SCF converged after 23 iterations
Magnetization: 30.9857 μB (201.4929 up, 170.5071 down)
Absolute magnetization: 48.9444 μB (∫|ρ↑−ρ↓|, with the PAW one-centre terms)
E sigma→0 (E₀):  -99006.017674 eV

Our DFT code, spin-polarised r²SCAN+U with U in eV of Fe 2.32 (matched to HSE06), V 1.72 (matched to HSE06), polymorph S605, seeded moments: last state (some lines and columns)
Crystal: 34 atoms, lattice volume = 607.927 Å³
Starting moments: Σ|m| = 47.6 μB on 25 of 34 sites
SCF iter   1: dr2=6.22e4  M=18.392 μB ∫|m|=19.109 μB
SCF iter   2: dr2=5.03e3  M=23.639 μB ∫|m|=24.558 μB
SCF iter  10: F=-99000.683694 eV  dr2=5.91e0  M=48.119 μB ∫|m|=48.925 μB
SCF iter  19: F=-99005.630459 eV  dr2=8.78e-6  M=48.289 μB ∫|m|=49.185 μB
SCF converged after 19 iterations
Magnetization: 48.2891 μB (210.1445 up, 161.8555 down)
Absolute magnetization: 49.1871 μB (∫|ρ↑−ρ↓|, with the PAW one-centre terms)
E sigma→0 (E₀):  -99005.627955 eV

Our DFT code, spin-polarised r²SCAN+U with U in eV of Fe 4.52, V 4.43, polymorph F3 (state F3-4), seeded moments: free atoms (some lines and columns)
Crystal: 34 atoms, lattice volume = 594.905 Å³
Starting moments: Σ|m| = 48.07 μB on 27 of 34 sites
SCF iter   1: F=-98498.037660 eV  dr2=5.36e2  M=50.700 μB ∫|m|=53.684 μB
SCF iter   2: F=-98925.076282 eV  dr2=6.73e1  M=47.191 μB ∫|m|=48.133 μB
SCF iter   9: F=-98983.468061 eV  dr2=3.97e0  M=47.858 μB ∫|m|=51.731 μB
SCF iter  17: F=-98987.786155 eV  dr2=1.76e-6  M=47.500 μB ∫|m|=50.539 μB
SCF converged after 17 iterations
Magnetization: 47.5000 μB (209.7500 up, 162.2500 down)
Absolute magnetization: 50.5546 μB (∫|ρ↑−ρ↓|, with the PAW one-centre terms)
E sigma→0 (E₀):  -98987.781643 eV

Our DFT code, spin-polarised r²SCAN+U with U in eV of Fe 4.52, V 4.43, polymorph F3 (state F3-4), seeded moments: nominal charges (some lines and columns)
Crystal: 34 atoms, lattice volume = 594.905 Å³
Starting moments: Σ|m| = 39.82 μB on 23 of 34 sites
SCF iter   1: dr2=2.81e2  M=34.580 μB ∫|m|=37.706 μB
SCF iter   2: dr2=2.15e2  M=33.678 μB ∫|m|=38.917 μB
SCF iter  15: F=-98987.565272 eV  dr2=2.94e-1  M=28.866 μB ∫|m|=46.611 μB
SCF iter  28: F=-98988.763221 eV  dr2=4.59e-7  M=28.468 μB ∫|m|=48.229 μB
SCF converged after 28 iterations
Magnetization: 28.4684 μB (200.2342 up, 171.7658 down)
Absolute magnetization: 48.2268 μB (∫|ρ↑−ρ↓|, with the PAW one-centre terms)
E sigma→0 (E₀):  -98988.758321 eV

Our DFT code, spin-polarised r²SCAN+U with U in eV of Fe 4.52, V 4.43, polymorph F3 (state F3-4), seeded moments: last state (some lines and columns)
Crystal: 34 atoms, lattice volume = 594.905 Å³
Starting moments: Σ|m| = 46.58 μB on 23 of 34 sites
SCF iter   1: dr2=3.61e2  M=46.624 μB ∫|m|=50.224 μB
SCF iter   2: dr2=2.74e1  M=49.508 μB ∫|m|=51.076 μB
SCF iter  23: F=-98987.101283 eV  dr2=1.50e-4  M=49.500 μB ∫|m|=51.918 μB
SCF iter  44: F=-98987.123470 eV  dr2=4.44e-6  M=49.500 μB ∫|m|=51.906 μB
SCF converged after 44 iterations
Magnetization: 49.5000 μB (210.7500 up, 161.2500 down)
Absolute magnetization: 51.9214 μB (∫|ρ↑−ρ↓|, with the PAW one-centre terms)
E sigma→0 (E₀):  -98987.118666 eV

Our DFT code, spin-polarised r²SCAN+U with U in eV of Fe 4.2, V 4.69, polymorph S604, seeded moments: free atoms (some lines and columns)
Crystal: 34 atoms, lattice volume = 605.955 Å³
Starting moments: Σ|m| = 48.21 μB on 22 of 34 sites
SCF iter   1: F=-47209.324829 eV  dr2=5.26e4  M=31.495 μB ∫|m|=32.288 μB
SCF iter   2: F=-90484.199991 eV  dr2=8.75e3  M=41.007 μB ∫|m|=43.367 μB
SCF iter  18: F=-98995.782167 eV  dr2=5.72e-3  M=33.004 μB ∫|m|=49.963 μB
SCF iter  35: F=-98995.991595 eV  dr2=7.14e-7  M=33.010 μB ∫|m|=49.956 μB
SCF converged after 35 iterations
Magnetization: 33.0103 μB (202.5052 up, 169.4948 down)
Absolute magnetization: 49.9606 μB (∫|ρ↑−ρ↓|, with the PAW one-centre terms)
E sigma→0 (E₀):  -98995.989716 eV

Our DFT code, spin-polarised r²SCAN+U with U in eV of Fe 4.2, V 4.69, polymorph S604, seeded moments: nominal charges (some lines and columns)
Crystal: 34 atoms, lattice volume = 605.955 Å³
Starting moments: Σ|m| = 39.28 μB on 18 of 34 sites
SCF iter   1: dr2=5.45e4  M=25.902 μB ∫|m|=26.251 μB
SCF iter   2: dr2=5.99e3  M=27.245 μB ∫|m|=29.812 μB
SCF iter  15: F=-98991.667046 eV  dr2=3.82e0  M=30.981 μB ∫|m|=49.735 μB
SCF iter  29: F=-98995.621259 eV  dr2=6.95e-7  M=30.586 μB ∫|m|=50.603 μB
SCF converged after 29 iterations
Magnetization: 30.5855 μB (201.2928 up, 170.7072 down)
Absolute magnetization: 50.5976 μB (∫|ρ↑−ρ↓|, with the PAW one-centre terms)
E sigma→0 (E₀):  -98995.617336 eV

Our DFT code, spin-polarised r²SCAN+U with U in eV of Fe 4.2, V 4.69, polymorph S604, seeded moments: last state (some lines and columns)
Crystal: 34 atoms, lattice volume = 605.955 Å³
Starting moments: Σ|m| = 47.83 μB on 25 of 34 sites
SCF iter   1: dr2=5.46e4  M=26.667 μB ∫|m|=27.253 μB
SCF iter   2: dr2=6.62e3  M=35.019 μB ∫|m|=37.650 μB
SCF iter  23: F=-98995.391075 eV  dr2=6.84e-3  M=49.104 μB ∫|m|=50.944 μB
SCF iter  44: F=-98995.402157 eV  dr2=4.94e-6  M=49.118 μB ∫|m|=50.941 μB
SCF converged after 44 iterations
Magnetization: 49.1185 μB (210.5592 up, 161.4408 down)
Absolute magnetization: 50.9403 μB (∫|ρ↑−ρ↓|, with the PAW one-centre terms)
E sigma→0 (E₀):  -98995.396426 eV

Our DFT code, spin-polarised r²SCAN+U with U in eV of Fe 2.09 (matched to HSE06), V 2.16 (matched to HSE06), polymorph S611, seeded moments: free atoms (some lines and columns)
Crystal: 34 atoms, lattice volume = 611.054 Å³
Starting moments: Σ|m| = 48.31 μB on 22 of 34 sites
SCF iter   1: F=-34237.348715 eV  dr2=6.56e4  M=20.379 μB ∫|m|=21.077 μB
SCF iter   2: F=-93976.004023 eV  dr2=5.34e3  M=22.755 μB ∫|m|=23.641 μB
SCF iter  15: F=-99002.861081 eV  dr2=1.73e0  M=48.344 μB ∫|m|=49.397 μB
SCF iter  29: F=-99004.905288 eV  dr2=4.98e-6  M=48.665 μB ∫|m|=49.687 μB
SCF converged after 29 iterations
Magnetization: 48.6652 μB (210.3326 up, 161.6674 down)
Absolute magnetization: 49.6869 μB (∫|ρ↑−ρ↓|, with the PAW one-centre terms)
E sigma→0 (E₀):  -99004.900720 eV

Our DFT code, spin-polarised r²SCAN+U with U in eV of Fe 2.09 (matched to HSE06), V 2.16 (matched to HSE06), polymorph S611, seeded moments: nominal charges (some lines and columns)
Crystal: 34 atoms, lattice volume = 611.054 Å³
Starting moments: Σ|m| = 39.28 μB on 18 of 34 sites
SCF iter   1: dr2=6.65e4  M=16.471 μB ∫|m|=17.346 μB
SCF iter   2: dr2=4.93e3  M=18.289 μB ∫|m|=19.140 μB
SCF iter  13: F=-98975.905535 eV  dr2=3.21e1  M=29.219 μB ∫|m|=47.215 μB
SCF iter  24: F=-99005.346443 eV  dr2=3.77e-6  M=31.214 μB ∫|m|=48.935 μB
SCF converged after 24 iterations
Magnetization: 31.2141 μB (201.6070 up, 170.3930 down)
Absolute magnetization: 48.9360 μB (∫|ρ↑−ρ↓|, with the PAW one-centre terms)
E sigma→0 (E₀):  -99005.342667 eV

Our DFT code, spin-polarised r²SCAN+U with U in eV of Fe 2.09 (matched to HSE06), V 2.16 (matched to HSE06), polymorph S611, seeded moments: last state (some lines and columns)
Crystal: 34 atoms, lattice volume = 611.054 Å³
Starting moments: Σ|m| = 45.82 μB on 16 of 34 sites
SCF iter   1: dr2=6.66e4  M=16.018 μB ∫|m|=17.414 μB
SCF iter   2: dr2=5.36e3  M=23.635 μB ∫|m|=25.095 μB
SCF iter  10: F=-98977.863550 eV  dr2=2.89e1  M=47.794 μB ∫|m|=48.805 μB
SCF iter  18: F=-99004.837272 eV  dr2=2.60e-6  M=48.728 μB ∫|m|=49.688 μB
SCF converged after 18 iterations
Magnetization: 48.7277 μB (210.3638 up, 161.6362 down)
Absolute magnetization: 49.6880 μB (∫|ρ↑−ρ↓|, with the PAW one-centre terms)
E sigma→0 (E₀):  -99004.834463 eV

Our DFT code, spin-polarised r²SCAN+U with U in eV of Fe 4.0 (a trial value), V 4.0 (a trial value), polymorph S613, seeded moments: free atoms (some lines and columns)
Crystal: 34 atoms, lattice volume = 605.879 Å³
Starting moments: Σ|m| = 48.19 μB on 22 of 34 sites
SCF iter   1: F=-44063.723728 eV  dr2=5.57e4  M=29.991 μB ∫|m|=30.533 μB
SCF iter   2: F=-90228.136520 eV  dr2=9.02e3  M=39.535 μB ∫|m|=41.488 μB
SCF iter  14: F=-98878.667895 eV  dr2=1.20e2  M=39.577 μB ∫|m|=43.700 μB
SCF iter  26: F=-98994.879687 eV  dr2=7.71e-6  M=40.685 μB ∫|m|=43.960 μB
SCF converged after 26 iterations
Magnetization: 40.6849 μB (206.3425 up, 165.6575 down)
Absolute magnetization: 45.0417 μB (∫|ρ↑−ρ↓|, with the PAW one-centre terms)
E sigma→0 (E₀):  -98994.877914 eV

Our DFT code, spin-polarised r²SCAN+U with U in eV of Fe 4.0 (a trial value), V 4.0 (a trial value), polymorph S613, seeded moments: nominal charges (some lines and columns)
Crystal: 34 atoms, lattice volume = 605.879 Å³
Starting moments: Σ|m| = 39.28 μB on 18 of 34 sites
SCF iter   1: dr2=5.76e4  M=24.484 μB ∫|m|=24.943 μB
SCF iter   2: dr2=5.39e3  M=24.061 μB ∫|m|=25.741 μB
SCF iter  12: F=-98988.120784 eV  dr2=9.17e0  M=31.217 μB ∫|m|=49.436 μB
SCF iter  23: F=-98996.709016 eV  dr2=1.03e-6  M=31.178 μB ∫|m|=49.777 μB
SCF converged after 23 iterations
Magnetization: 31.1776 μB (201.5888 up, 170.4112 down)
Absolute magnetization: 49.7745 μB (∫|ρ↑−ρ↓|, with the PAW one-centre terms)
E sigma→0 (E₀):  -98996.707214 eV

Our DFT code, spin-polarised r²SCAN+U with U in eV of Fe 4.0 (a trial value), V 4.0 (a trial value), polymorph S613, seeded moments: last state (some lines and columns)
Crystal: 34 atoms, lattice volume = 605.879 Å³
Starting moments: Σ|m| = 47.95 μB on 28 of 34 sites
SCF iter   1: dr2=5.73e4  M=25.783 μB ∫|m|=26.259 μB
SCF iter   2: dr2=6.30e3  M=32.073 μB ∫|m|=34.108 μB
SCF iter  13: F=-98996.467761 eV  dr2=3.50e-3  M=48.749 μB ∫|m|=50.225 μB
SCF iter  24: F=-98996.508245 eV  dr2=5.46e-7  M=48.750 μB ∫|m|=50.240 μB
SCF converged after 24 iterations
Magnetization: 48.7498 μB (210.3749 up, 161.6251 down)
Absolute magnetization: 50.2388 μB (∫|ρ↑−ρ↓|, with the PAW one-centre terms)
E sigma→0 (E₀):  -98996.508103 eV

Our DFT code, spin-polarised r²SCAN+U with U in eV of Fe 4.06, V 4.79, polymorph S651, seeded moments: free atoms (some lines and columns)
Crystal: 34 atoms, lattice volume = 608.751 Å³
Starting moments: Σ|m| = 47.9 μB on 22 of 34 sites
SCF iter   1: F=-45933.471894 eV  dr2=5.39e4  M=30.788 μB ∫|m|=31.549 μB
SCF iter   2: F=-89683.775224 eV  dr2=9.56e3  M=40.892 μB ∫|m|=43.577 μB
SCF iter  18: F=-98868.114245 eV  dr2=1.39e2  M=42.668 μB ∫|m|=45.033 μB
SCF iter  35: F=-98993.840333 eV  dr2=6.66e-6  M=41.241 μB ∫|m|=45.089 μB
SCF converged after 35 iterations
Magnetization: 41.2413 μB (206.6206 up, 165.3794 down)
Absolute magnetization: 46.1877 μB (∫|ρ↑−ρ↓|, with the PAW one-centre terms)
E sigma→0 (E₀):  -98993.836594 eV

Our DFT code, spin-polarised r²SCAN+U with U in eV of Fe 4.06, V 4.79, polymorph S651, seeded moments: nominal charges (some lines and columns)
Crystal: 34 atoms, lattice volume = 608.751 Å³
Starting moments: Σ|m| = 39.23 μB on 18 of 34 sites
SCF iter   1: dr2=5.62e4  M=24.796 μB ∫|m|=25.172 μB
SCF iter   2: dr2=5.66e3  M=25.240 μB ∫|m|=27.542 μB
SCF iter  12: F=-98993.666585 eV  dr2=1.68e0  M=31.109 μB ∫|m|=49.499 μB
SCF iter  23: F=-98995.624009 eV  dr2=7.94e-7  M=30.443 μB ∫|m|=50.185 μB
SCF converged after 23 iterations
Magnetization: 30.4430 μB (201.2215 up, 170.7785 down)
Absolute magnetization: 50.1833 μB (∫|ρ↑−ρ↓|, with the PAW one-centre terms)
E sigma→0 (E₀):  -98995.620118 eV

Our DFT code, spin-polarised r²SCAN+U with U in eV of Fe 4.06, V 4.79, polymorph S651, seeded moments: last state (some lines and columns)
Crystal: 34 atoms, lattice volume = 608.751 Å³
Starting moments: Σ|m| = 48.33 μB on 25 of 34 sites
SCF iter   1: dr2=5.59e4  M=25.939 μB ∫|m|=26.648 μB
SCF iter   2: dr2=6.50e3  M=34.295 μB ∫|m|=37.041 μB
SCF iter  18: F=-98995.524843 eV  dr2=1.11e-1  M=49.242 μB ∫|m|=51.198 μB
SCF iter  34: F=-98995.626876 eV  dr2=4.26e-6  M=49.206 μB ∫|m|=51.220 μB
SCF converged after 34 iterations
Magnetization: 49.2058 μB (210.6029 up, 161.3971 down)
Absolute magnetization: 51.2190 μB (∫|ρ↑−ρ↓|, with the PAW one-centre terms)
E sigma→0 (E₀):  -98995.622631 eV

Our DFT code, spin-polarised r²SCAN+U with U in eV of Fe 4.19, V 4.85, polymorph S693, seeded moments: free atoms (some lines and columns)
Crystal: 34 atoms, lattice volume = 612.054 Å³
Starting moments: Σ|m| = 48.25 μB on 22 of 34 sites
SCF iter   1: F=-46445.075486 eV  dr2=5.33e4  M=30.866 μB ∫|m|=31.697 μB
SCF iter   2: F=-89789.938454 eV  dr2=9.45e3  M=41.471 μB ∫|m|=43.991 μB
SCF iter  15: F=-98988.809090 eV  dr2=5.60e0  M=33.123 μB ∫|m|=51.298 μB
SCF iter  28: F=-98994.453557 eV  dr2=2.28e-6  M=32.988 μB ∫|m|=51.083 μB
SCF converged after 28 iterations
Magnetization: 32.9882 μB (202.4941 up, 169.5059 down)
Absolute magnetization: 51.0920 μB (∫|ρ↑−ρ↓|, with the PAW one-centre terms)
E sigma→0 (E₀):  -98994.446746 eV

Our DFT code, spin-polarised r²SCAN+U with U in eV of Fe 4.19, V 4.85, polymorph S693, seeded moments: nominal charges (some lines and columns)
Crystal: 34 atoms, lattice volume = 612.054 Å³
Starting moments: Σ|m| = 39.24 μB on 18 of 34 sites
SCF iter   1: dr2=5.55e4  M=25.148 μB ∫|m|=25.651 μB
SCF iter   2: dr2=5.77e3  M=25.325 μB ∫|m|=27.871 μB
SCF iter  15: F=-98994.378824 eV  dr2=6.81e-2  M=34.336 μB ∫|m|=50.298 μB
SCF iter  29: F=-98994.837171 eV  dr2=2.98e-6  M=34.164 μB ∫|m|=50.194 μB
SCF converged after 29 iterations
Magnetization: 34.1639 μB (203.0820 up, 168.9180 down)
Absolute magnetization: 50.1882 μB (∫|ρ↑−ρ↓|, with the PAW one-centre terms)
E sigma→0 (E₀):  -98994.829987 eV

Our DFT code, spin-polarised r²SCAN+U with U in eV of Fe 4.19, V 4.85, polymorph S693, seeded moments: last state (some lines and columns)
Crystal: 34 atoms, lattice volume = 612.054 Å³
Starting moments: Σ|m| = 47.58 μB on 22 of 34 sites
SCF iter   1: dr2=5.52e4  M=25.905 μB ∫|m|=26.796 μB
SCF iter   2: dr2=6.63e3  M=34.683 μB ∫|m|=37.770 μB
SCF iter  19: F=-98994.748122 eV  dr2=3.59e-3  M=48.992 μB ∫|m|=51.106 μB
SCF iter  36: F=-98994.754108 eV  dr2=6.85e-6  M=48.983 μB ∫|m|=51.116 μB
SCF converged after 36 iterations
Magnetization: 48.9835 μB (210.4917 up, 161.5083 down)
Absolute magnetization: 51.1149 μB (∫|ρ↑−ρ↓|, with the PAW one-centre terms)
E sigma→0 (E₀):  -98994.747353 eV

Our DFT code, spin-polarised r²SCAN+U with U in eV of Fe 4.0 (a trial value), V 4.0 (a trial value), polymorph S938, seeded moments: free atoms (some lines and columns)
Crystal: 34 atoms, lattice volume = 614.967 Å³
Starting moments: Σ|m| = 48.18 μB on 22 of 34 sites
SCF iter   1: F=-50393.451412 eV  dr2=4.94e4  M=32.263 μB ∫|m|=32.858 μB
SCF iter   2: F=-90673.539089 eV  dr2=8.56e3  M=40.697 μB ∫|m|=43.197 μB
SCF iter  14: F=-98991.050699 eV  dr2=5.08e0  M=33.810 μB ∫|m|=50.651 μB
SCF iter  26: F=-98997.325871 eV  dr2=3.24e-7  M=32.750 μB ∫|m|=48.929 μB
SCF converged after 26 iterations
Magnetization: 32.7500 μB (202.3750 up, 169.6250 down)
Absolute magnetization: 48.9348 μB (∫|ρ↑−ρ↓|, with the PAW one-centre terms)
E sigma→0 (E₀):  -98997.325853 eV

Our DFT code, spin-polarised r²SCAN+U with U in eV of Fe 4.0 (a trial value), V 4.0 (a trial value), polymorph S938, seeded moments: nominal charges (some lines and columns)
Crystal: 34 atoms, lattice volume = 614.967 Å³
Starting moments: Σ|m| = 39.19 μB on 18 of 34 sites
SCF iter   1: dr2=5.05e4  M=26.143 μB ∫|m|=26.952 μB
SCF iter   2: dr2=5.33e3  M=26.199 μB ∫|m|=28.733 μB
SCF iter  13: F=-98995.805046 eV  dr2=9.34e-1  M=31.247 μB ∫|m|=49.638 μB
SCF iter  25: F=-98997.067739 eV  dr2=4.21e-6  M=31.242 μB ∫|m|=49.766 μB
SCF converged after 25 iterations
Magnetization: 31.2419 μB (201.6209 up, 170.3791 down)
Absolute magnetization: 49.7655 μB (∫|ρ↑−ρ↓|, with the PAW one-centre terms)
E sigma→0 (E₀):  -98997.065521 eV

Our DFT code, spin-polarised r²SCAN+U with U in eV of Fe 4.0 (a trial value), V 4.0 (a trial value), polymorph S938, seeded moments: last state (some lines and columns)
Crystal: 34 atoms, lattice volume = 614.967 Å³
Starting moments: Σ|m| = 46.92 μB on 21 of 34 sites
SCF iter   1: dr2=5.09e4  M=27.195 μB ∫|m|=27.764 μB
SCF iter   2: dr2=5.85e3  M=33.806 μB ∫|m|=36.467 μB
SCF iter   9: dr2=1.21e1  M=48.741 μB ∫|m|=49.765 μB
SCF iter  17: F=-98996.899323 eV  dr2=8.39e-7  M=48.750 μB ∫|m|=50.178 μB
SCF converged after 17 iterations
Magnetization: 48.7500 μB (210.3750 up, 161.6250 down)
Absolute magnetization: 50.1785 μB (∫|ρ↑−ρ↓|, with the PAW one-centre terms)
E sigma→0 (E₀):  -98996.899311 eV
